# Inelastic neutron scattering: Na3Hg2HN6O19, polymorph S35

The nominal charges in Na3Hg2HN6O19 are Na +1, Hg +2, H +1, N +5 and O -2.

Inelastic neutron scattering of polymorph S35: peaks of a powder's coherent one-phonon spectrum at 20 K, from the learned potential's phonons, averaged over Q from 2 to 10 1/Å
A peak is a bin, 1.30 meV wide, that stands over three combined standard errors above the dip between it and any higher one. The search starts after the first bin that lies wholly above 0.1 THz, and at most the ten highest are listed.
| Energy (meV) | THz | S (fm² per meV and atom) | Standard error of S over ten batches of directions |
| --- | --- | --- | --- |
| 3.2 | 0.78 | 0.4174 | ±0.0072 |
| 7.1 | 1.72 | 0.3564 | ±0.0028 |
| 24.0 | 5.80 | 0.0834 | ±0.0008 |
| 29.2 | 7.05 | 0.0329 | ±0.0006 |
| 33.1 | 7.99 | 0.0296 | ±0.0007 |
| 35.6 | 8.62 | 0.0314 | ±0.0005 |
| 90.1 | 21.78 | 0.0366 | ±0.0004 |
| 100.5 | 24.29 | 0.0412 | ±0.0008 |
| 103.0 | 24.92 | 0.0634 | ±0.0006 |
| 134.2 | 32.44 | 0.0241 | ±0.0002 |

Limits and warnings
The bars cover the sampling alone. Incoherent scattering, absorption, scattering by several phonons and the modes' widths are left out, as is which Q and E an instrument can reach.
With the force constants interpolated between the supercell's own wave vectors, S35 has imaginary modes down to 0.19i THz, which are left out of any sum that meets them. At q = (−1/18, 1/18, 1/9) in the conventional cell's reciprocal axes, interpolation gives 0.19i THz, and a supercell that holds that wave vector gives 0.19 THz. So that mode is an artefact of the interpolation.
In S35 48% of the rms force at 300 K isn't harmonic, so its values at that temperature and above are rough.
For H in S35 61% of the rms force isn't harmonic at 100 K, so that element's motion is rough from there.
No separate long-range electric term is added to the phonons, so the splitting of longitudinal from transverse optical modes is missing at Γ and rough near it.
Neutrons are strongly absorbed by natural Hg, and that absorption is left out.
Ordinary hydrogen scatters mostly incoherently, so a measured spectrum would follow its own motion instead.

Wall time and hardware
The phonons, the pair distributions and the neutron spectra together, in the learned potential, for S35 (62 atoms in the cell): 132 s on one H100 and 20 CPU cores, both shared with up to five other calculations.
